# Ordering by a cluster expansion and Monte Carlo: NaLi6Cr8CuO28

DFT here is VASP in r²SCAN+rVV10.

## The cells

The lattice of NaLi6Cr8CuO28 (F3), in its primitive cell (Å, degrees and fractional coordinates), with the shared sites' fillings Li 0.75, Na 0.125, Cu 0.125
C2; a 7.997, b 7.997, c 10.038, α 101.8, β 101.8, γ 63.0
Li/Na/Cu 0.952 0.353 0.888
Li/Na/Cu 0.223 0.892 0.851
Cr 0.341 0.416 0.930
Cr 0.855 0.819 0.821
O 0.360 0.640 0.000
O 0.147 0.440 0.976
O 0.119 0.095 0.015
O 0.103 0.139 0.754
O 0.649 0.985 0.451
O 0.676 0.991 0.758
O 0.043 0.770 0.751
Li/Na/Cu 0.647 0.048 0.112
Li/Na/Cu 0.108 0.777 0.149
Cr 0.181 0.145 0.179
Cr 0.584 0.659 0.070
O 0.009 0.324 0.242
O 0.230 0.957 0.249
O 0.008 0.992 0.500
O 0.905 0.881 0.985
O 0.813 0.614 0.785
O 0.560 0.853 0.024
O 0.744 0.465 0.002
Li/Na/Cu 0.460 0.848 0.399
Li/Na/Cu 0.801 0.465 0.377
Cr 0.862 0.877 0.409
Cr 0.405 0.369 0.331
O 0.861 0.897 0.246
O 0.953 0.662 0.443
O 0.611 0.640 0.520
O 0.610 0.653 0.238
O 0.535 0.256 0.998
O 0.275 0.565 0.270
O 0.626 0.319 0.337
Li/Na/Cu 0.152 0.540 0.601
Li/Na/Cu 0.535 0.199 0.623
Cr 0.631 0.595 0.669
Cr 0.123 0.138 0.591
O 0.435 0.725 0.730
O 0.681 0.374 0.663
O 0.347 0.390 0.762
O 0.360 0.389 0.480
O 0.386 0.187 0.215
O 0.015 0.351 0.549
O 0.338 0.047 0.557

The last line of VASP's OSZICAR on the fine mesh, in eV for the primitive cell
F3-1, 44 atoms: 1 F= -.41668430E+03 E0= -.41668430E+03  d E =-.137590E-35
O2, 44 atoms: 1 F= -.41665439E+03 E0= -.41665439E+03  d E =-.106641E-54
O3, 44 atoms: 1 F= -.41664177E+03 E0= -.41664177E+03  d E =-.102696E-40
O4, 44 atoms: 1 F= -.41662402E+03 E0= -.41662402E+03  d E =-.295759E-63
O5, 44 atoms: 1 F= -.41660682E+03 E0= -.41660682E+03  d E =-.514226E-26
O6, 44 atoms: 1 F= -.41659900E+03 E0= -.41659900E+03  d E =-.589237E-55
O7, 44 atoms: 1 F= -.41659761E+03 E0= -.41659761E+03  d E =-.146894E-45
O8, 44 atoms: 1 F= -.41658820E+03 E0= -.41658820E+03  d E =-.136554E-78
F3-4, 44 atoms: 1 F= -.41658577E+03 E0= -.41658577E+03  d E =-.103136E-25
O10, 44 atoms: 1 F= -.41658210E+03 E0= -.41658210E+03  d E =-.563165E-11
F3-10, 44 atoms: 1 F= -.41657945E+03 E0= -.41657945E+03  d E =-.892966E-36
O12, 44 atoms: 1 F= -.41657478E+03 E0= -.41657478E+03  d E =-.837162E-11
O13, 44 atoms: 1 F= -.41656638E+03 E0= -.41656638E+03  d E =-.143297E-46
O14, 44 atoms: 1 F= -.41650675E+03 E0= -.41650675E+03  d E =-.554854E-16
O15, 44 atoms: 1 F= -.41650318E+03 E0= -.41650318E+03  d E =-.197131E-11
O16, 44 atoms: 1 F= -.41647591E+03 E0= -.41647591E+03  d E =-.415445E-64
O17, 44 atoms: 1 F= -.41647193E+03 E0= -.41647193E+03  d E =-.322461E-33
O18, 44 atoms: 1 F= -.41647111E+03 E0= -.41647111E+03  d E =-.148470E-16
F3-20, 44 atoms: 1 F= -.41644141E+03 E0= -.41644141E+03  d E =-.855931E-25
O20, 44 atoms: 1 F= -.41641695E+03 E0= -.41641695E+03  d E =-.593844E-16

Orderings in DFT, in meV per atom from the lowest. Those without an earlier name are named O with their rank
| Ordering | Atoms | Space group | Volume (Å³/atom) | Gap in r²SCAN+rVV10 (eV) | DFT | Predicted with it left out |
| --- | --- | --- | --- | --- | --- | --- |
| F3-1 | 44 | P1 | 12.37 | 0.885 | 0.00 | 1.40 |
| O2 | 44 | P1 | 12.33 | 0.745 | 0.68 | 1.28 |
| O3 | 44 | P1 | 12.31 | 0.796 | 0.97 | 1.24 |
| O4 | 44 | P1 | 12.25 | 0.821 | 1.37 | 1.43 |
| O5 | 44 | P1 | 12.35 | 0.873 | 1.76 | 1.43 |
| O6 | 44 | P1 | 12.27 | 0.775 | 1.94 | 2.18 |
| O7 | 44 | P1 | 12.26 | 0.761 | 1.97 | 1.64 |
| O8 | 44 | P1 | 12.32 | 0.813 | 2.18 | 5.25 |
| F3-4 | 44 | P1 | 12.32 | 0.863 | 2.24 | 1.65 |
| O10 | 44 | P1 | 12.34 | 0.783 | 2.32 | 1.87 |
| F3-10 | 44 | P1 | 12.29 | 0.798 | 2.38 | 2.43 |
| O12 | 44 | P1 | 12.34 | 0.861 | 2.49 | 2.52 |
| O13 | 44 | P1 | 12.33 | 0.826 | 2.68 | 3.04 |
| O14 | 44 | P1 | 12.33 | 0.856 | 4.04 | 5.54 |
| O15 | 44 | P1 | 12.37 | 0.906 | 4.12 | 3.24 |
| O16 | 44 | P1 | 12.36 | 1.051 | 4.74 | 4.06 |
| O17 | 44 | P1 | 12.44 | 1.044 | 4.83 | 3.81 |
| O18 | 44 | P1 | 12.48 | 1.091 | 4.85 | 4.69 |
| F3-20 | 44 | P1 | 12.36 | 1.056 | 5.52 | 4.73 |
| O20 | 44 | P1 | 12.36 | 1.034 | 6.08 | 4.10 |

## The lowest new orderings as DFT relaxed them

O2: a 7.967, b 7.876, c 10.003, α 76.9, β 78.6, γ 63.3
Li 0.020 0.678 0.906
Li 0.774 0.103 0.843
Cr 0.657 0.582 0.923
Cr 0.151 0.158 0.815
O 0.631 0.368 0.997
O 0.854 0.547 0.970
O 0.867 0.906 0.014
O 0.889 0.862 0.753
O 0.357 0.007 0.455
O 0.322 0.988 0.742
O 0.953 0.221 0.752
Li 0.347 0.958 0.105
Na 0.893 0.251 0.132
Cr 0.818 0.855 0.180
Cr 0.414 0.353 0.070
O 0.994 0.677 0.244
O 0.762 0.040 0.252
O 0.004 0.998 0.495
O 0.130 0.085 0.979
O 0.195 0.362 0.785
O 0.438 0.156 0.032
O 0.245 0.533 0.998
Li 0.535 0.160 0.398
Li 0.189 0.531 0.380
Cr 0.144 0.116 0.407
Cr 0.572 0.627 0.338
O 0.156 0.115 0.244
O 0.046 0.332 0.442
O 0.384 0.362 0.520
O 0.381 0.348 0.235
O 0.486 0.757 0.987
O 0.689 0.419 0.294
O 0.350 0.692 0.340
Li 0.860 0.462 0.599
Cu 0.478 0.811 0.615
Cr 0.373 0.413 0.671
Cr 0.889 0.862 0.590
O 0.572 0.284 0.733
O 0.317 0.638 0.666
O 0.662 0.623 0.755
O 0.633 0.623 0.487
O 0.621 0.800 0.211
O 0.990 0.647 0.553
O 0.673 0.959 0.554
Energy 0.68 meV per atom.

O3: a 7.867, b 7.962, c 9.994, α 78.6, β 77.0, γ 63.3
Li 0.040 0.661 0.894
Na 0.749 0.111 0.864
Cr 0.649 0.585 0.927
Cr 0.151 0.175 0.819
O 0.632 0.370 0.002
O 0.850 0.558 0.960
O 0.910 0.874 0.021
O 0.877 0.848 0.755
O 0.346 0.006 0.455
O 0.322 0.990 0.755
O 0.962 0.241 0.748
Li 0.331 0.976 0.095
Li 0.902 0.230 0.153
Cr 0.836 0.857 0.185
Cr 0.416 0.344 0.075
O 0.998 0.685 0.260
O 0.779 0.054 0.245
O 0.997 0.985 0.499
O 0.100 0.128 0.985
O 0.217 0.365 0.788
O 0.453 0.149 0.023
O 0.242 0.518 0.012
Li 0.530 0.143 0.401
Li 0.196 0.527 0.379
Cr 0.131 0.107 0.410
Cr 0.587 0.632 0.324
O 0.143 0.105 0.246
O 0.026 0.321 0.448
O 0.381 0.365 0.512
O 0.379 0.331 0.242
O 0.474 0.755 0.000
O 0.725 0.438 0.260
O 0.365 0.678 0.328
Li 0.837 0.458 0.602
Cu 0.468 0.814 0.615
Cr 0.379 0.426 0.658
Cr 0.881 0.848 0.593
O 0.591 0.317 0.698
O 0.305 0.652 0.658
O 0.645 0.622 0.761
O 0.631 0.622 0.480
O 0.626 0.820 0.216
O 0.988 0.634 0.553
O 0.663 0.943 0.556
Energy 0.97 meV per atom.

## Every temperature

Canonical Monte Carlo (mchammer), cooling 16 boxes of 6×6×6 cells with 1728 shared sites, for about 125 kept sweeps at each temperature. Energies are from the lowest ordering in DFT, and ± is the standard error over the boxes. Vibrations are left out. The random limit has 3.29 meV per atom (its height over that ordering's fitted energy varies by ± 0.38 over refits), and an entropy of 0.1337 k per atom, from which the rest is integrated. Its error grows on cooling, and can take it below zero
| T (K) | Energy (meV/atom) | Heat capacity (k per shared site) | Entropy (k/atom) | Free energy (meV/atom) |
| --- | --- | --- | --- | --- |
| 40000 | 3.30 ± 0.00 | 0.000 ± 0.000 | 0.1338 | −457.73 |
| 16000 | 3.26 ± 0.00 | 0.000 ± 0.000 | 0.1337 | −181.12 |
| 9000 | 3.22 ± 0.00 | 0.001 ± 0.000 | 0.1337 | −100.46 |
| 6000 | 3.18 ± 0.00 | 0.001 ± 0.000 | 0.1336 | −65.91 |
| 4000 | 3.11 ± 0.00 | 0.003 ± 0.000 | 0.1335 | −42.89 |
| 3000 | 3.04 ± 0.00 | 0.006 ± 0.000 | 0.1332 | −31.40 |
| 2400 | 2.98 ± 0.00 | 0.009 ± 0.000 | 0.1329 | −24.52 |
| 2000 | 2.91 ± 0.00 | 0.012 ± 0.000 | 0.1326 | −19.94 |
| 1700 | 2.85 ± 0.00 | 0.015 ± 0.000 | 0.1322 | −16.52 |
| 1450 | 2.78 ± 0.00 | 0.022 ± 0.001 | 0.1317 | −13.68 |
| 1200 | 2.68 ± 0.00 | 0.032 ± 0.001 | 0.1308 | −10.85 |
| 1050 | 2.60 ± 0.00 | 0.038 ± 0.001 | 0.1300 | −9.16 |
| 900 | 2.50 ± 0.00 | 0.048 ± 0.001 | 0.1288 | −7.49 |
| 780 | 2.40 ± 0.00 | 0.057 ± 0.002 | 0.1274 | −6.16 |
| 680 | 2.30 ± 0.00 | 0.071 ± 0.003 | 0.1258 | −5.07 |
| 600 | 2.21 ± 0.00 | 0.082 ± 0.003 | 0.1241 | −4.21 |
| 520 | 2.09 ± 0.00 | 0.099 ± 0.003 | 0.1217 | −3.36 |
| 450 | 1.98 ± 0.00 | 0.108 ± 0.004 | 0.1190 | −2.64 |
| 390 | 1.87 ± 0.00 | 0.119 ± 0.002 | 0.1161 | −2.03 |
| 381 | 1.86 ± 0.00 | 0.118 ± 0.003 | 0.1156 | −1.94 |
| 366 | 1.83 ± 0.00 | 0.118 ± 0.002 | 0.1146 | −1.79 |
| 351 | 1.80 ± 0.00 | 0.118 ± 0.002 | 0.1138 | −1.64 |
| 340 | 1.78 ± 0.00 | 0.122 ± 0.002 | 0.1130 | −1.53 |
| 320 | 1.74 ± 0.00 | 0.126 ± 0.002 | 0.1117 | −1.34 |
| 300 | 1.70 ± 0.00 | 0.119 ± 0.002 | 0.1103 | −1.15 |
| 290 | 1.68 ± 0.00 | 0.125 ± 0.002 | 0.1095 | −1.05 |
| 275 | 1.65 ± 0.00 | 0.120 ± 0.002 | 0.1083 | −0.91 |
| 260 | 1.63 ± 0.00 | 0.120 ± 0.002 | 0.1071 | −0.77 |
| 244 | 1.60 ± 0.00 | 0.121 ± 0.001 | 0.1057 | −0.63 |
| 225 | 1.56 ± 0.00 | 0.112 ± 0.001 | 0.1040 | −0.46 |
| 195 | 1.51 ± 0.00 | 0.112 ± 0.003 | 0.1010 | −0.19 |
| 170 | 1.46 ± 0.00 | 0.103 ± 0.005 | 0.0983 | 0.02 |
| 145 | 1.42 ± 0.00 | 0.101 ± 0.003 | 0.0951 | 0.23 |
| 125 | 1.39 ± 0.00 | 0.105 ± 0.004 | 0.0922 | 0.39 |
| 105 | 1.35 ± 0.00 | 0.105 ± 0.004 | 0.0887 | 0.55 |
| 90 | 1.33 ± 0.00 | 0.105 ± 0.003 | 0.0856 | 0.66 |
| 75 | 1.30 ± 0.00 | 0.106 ± 0.004 | 0.0821 | 0.77 |
| 62 | 1.28 ± 0.00 | 0.111 ± 0.005 | 0.0782 | 0.86 |
| 50 | 1.26 ± 0.00 | 0.112 ± 0.005 | 0.0739 | 0.94 |
| 40 | 1.24 ± 0.00 | 0.090 ± 0.005 | 0.0698 | 1.00 |

Order of Li/Na/Cu in those boxes. α is the Warren–Cowley parameter of a shell, with its number of neighbours: negative where unlike neighbours are commoner than by chance. The strongest wave's share of the occupations' variance, and the correlation beyond a quarter of the box along each axis (a root mean square), are near 0 without long-range order. Both leave out the order that comes from each element's preference for kinds of site, which the next table has, so they are also 0 in a crystal that is fully ordered in that way
| T (K) | α at 3.04 Å (0.5) | α at 3.31 Å (0.5) | α at 3.41 Å (0.5) | α at 3.54 Å (0.5) | α at 3.68 Å (0.25) | Strongest wave | Far along a | Far along b | Far along c |
| --- | --- | --- | --- | --- | --- | --- | --- | --- | --- |
| 40000 | −0.005 | 0.004 | −0.003 | 0.002 | 0.007 | 0.017 | 0.02 | 0.02 | 0.02 |
| 16000 | −0.012 | 0.006 | −0.011 | −0.004 | 0.007 | 0.017 | 0.02 | 0.02 | 0.02 |
| 9000 | −0.032 | 0.011 | −0.028 | −0.010 | 0.020 | 0.017 | 0.02 | 0.02 | 0.02 |
| 6000 | −0.042 | 0.024 | −0.033 | −0.011 | 0.021 | 0.017 | 0.02 | 0.02 | 0.02 |
| 4000 | −0.056 | 0.025 | −0.045 | −0.006 | 0.032 | 0.017 | 0.02 | 0.02 | 0.02 |
| 3000 | −0.078 | 0.039 | −0.062 | −0.014 | 0.034 | 0.017 | 0.02 | 0.02 | 0.02 |
| 2400 | −0.099 | 0.047 | −0.075 | −0.018 | 0.037 | 0.017 | 0.02 | 0.02 | 0.02 |
| 2000 | −0.116 | 0.062 | −0.091 | −0.023 | 0.045 | 0.017 | 0.02 | 0.02 | 0.02 |
| 1700 | −0.136 | 0.075 | −0.101 | −0.028 | 0.054 | 0.017 | 0.02 | 0.02 | 0.02 |
| 1450 | −0.162 | 0.081 | −0.118 | −0.031 | 0.063 | 0.017 | 0.02 | 0.02 | 0.02 |
| 1200 | −0.189 | 0.107 | −0.141 | −0.042 | 0.063 | 0.017 | 0.02 | 0.02 | 0.02 |
| 1050 | −0.215 | 0.119 | −0.156 | −0.048 | 0.066 | 0.017 | 0.02 | 0.02 | 0.02 |
| 900 | −0.242 | 0.133 | −0.172 | −0.058 | 0.054 | 0.017 | 0.02 | 0.02 | 0.02 |
| 780 | −0.276 | 0.152 | −0.188 | −0.064 | 0.061 | 0.017 | 0.02 | 0.02 | 0.02 |
| 680 | −0.312 | 0.172 | −0.206 | −0.071 | 0.049 | 0.017 | 0.02 | 0.02 | 0.02 |
| 600 | −0.339 | 0.190 | −0.221 | −0.081 | 0.044 | 0.017 | 0.02 | 0.02 | 0.02 |
| 520 | −0.376 | 0.204 | −0.234 | −0.093 | 0.022 | 0.017 | 0.02 | 0.02 | 0.02 |
| 450 | −0.411 | 0.217 | −0.249 | −0.104 | −0.009 | 0.017 | 0.02 | 0.02 | 0.02 |
| 390 | −0.449 | 0.234 | −0.265 | −0.118 | −0.046 | 0.018 | 0.02 | 0.02 | 0.02 |
| 381 | −0.452 | 0.233 | −0.263 | −0.122 | −0.052 | 0.018 | 0.02 | 0.02 | 0.02 |
| 366 | −0.463 | 0.235 | −0.266 | −0.124 | −0.069 | 0.018 | 0.02 | 0.02 | 0.02 |
| 351 | −0.473 | 0.239 | −0.271 | −0.127 | −0.080 | 0.018 | 0.02 | 0.02 | 0.02 |
| 340 | −0.478 | 0.240 | −0.273 | −0.131 | −0.091 | 0.018 | 0.02 | 0.02 | 0.02 |
| 320 | −0.492 | 0.241 | −0.276 | −0.136 | −0.114 | 0.018 | 0.02 | 0.02 | 0.02 |
| 300 | −0.502 | 0.242 | −0.279 | −0.142 | −0.141 | 0.018 | 0.02 | 0.02 | 0.02 |
| 290 | −0.509 | 0.242 | −0.282 | −0.143 | −0.156 | 0.018 | 0.02 | 0.02 | 0.02 |
| 275 | −0.516 | 0.240 | −0.282 | −0.147 | −0.182 | 0.018 | 0.02 | 0.02 | 0.02 |
| 260 | −0.524 | 0.239 | −0.283 | −0.154 | −0.206 | 0.018 | 0.02 | 0.02 | 0.02 |
| 244 | −0.531 | 0.237 | −0.284 | −0.158 | −0.237 | 0.018 | 0.02 | 0.02 | 0.02 |
| 225 | −0.538 | 0.234 | −0.284 | −0.165 | −0.278 | 0.018 | 0.02 | 0.02 | 0.02 |
| 195 | −0.544 | 0.221 | −0.286 | −0.178 | −0.354 | 0.018 | 0.02 | 0.02 | 0.02 |
| 170 | −0.544 | 0.204 | −0.274 | −0.191 | −0.439 | 0.018 | 0.02 | 0.02 | 0.02 |
| 145 | −0.541 | 0.183 | −0.272 | −0.202 | −0.525 | 0.019 | 0.02 | 0.02 | 0.02 |
| 125 | −0.531 | 0.156 | −0.256 | −0.210 | −0.618 | 0.019 | 0.02 | 0.02 | 0.02 |
| 105 | −0.514 | 0.123 | −0.243 | −0.221 | −0.711 | 0.019 | 0.02 | 0.02 | 0.02 |
| 90 | −0.494 | 0.088 | −0.228 | −0.226 | −0.797 | 0.019 | 0.03 | 0.03 | 0.03 |
| 75 | −0.470 | 0.048 | −0.215 | −0.228 | −0.888 | 0.019 | 0.02 | 0.02 | 0.03 |
| 62 | −0.436 | 0.001 | −0.198 | −0.230 | −0.986 | 0.019 | 0.03 | 0.03 | 0.03 |
| 50 | −0.400 | −0.048 | −0.180 | −0.230 | −1.085 | 0.020 | 0.03 | 0.03 | 0.03 |
| 40 | −0.363 | −0.093 | −0.176 | −0.230 | −1.176 | 0.020 | 0.03 | 0.03 | 0.03 |

The three sizes side by side, as 4×4×2 / 4×6×4 / 6×6×6 cells, with about 2667 / 531 / 125 kept sweeps at each temperature. A larger box whose energy stays above a smaller one's may have fallen out of equilibrium, and its entropy is then too high
| T (K) | Energy (meV/atom) | Heat capacity (k per shared site) | Strongest wave of Li/Na/Cu |
| --- | --- | --- | --- |
| 40000 | 3.29 / 3.29 / 3.30 | 0.00 / 0.00 / 0.00 | 0.09 / 0.03 / 0.02 |
| 16000 | 3.26 / 3.26 / 3.26 | 0.00 / 0.00 / 0.00 | 0.09 / 0.04 / 0.02 |
| 9000 | 3.22 / 3.22 / 3.22 | 0.00 / 0.00 / 0.00 | 0.09 / 0.04 / 0.02 |
| 6000 | 3.17 / 3.18 / 3.18 | 0.00 / 0.00 / 0.00 | 0.09 / 0.04 / 0.02 |
| 4000 | 3.10 / 3.11 / 3.11 | 0.00 / 0.00 / 0.00 | 0.09 / 0.04 / 0.02 |
| 3000 | 3.04 / 3.04 / 3.04 | 0.01 / 0.01 / 0.01 | 0.09 / 0.04 / 0.02 |
| 2400 | 2.97 / 2.98 / 2.98 | 0.01 / 0.01 / 0.01 | 0.09 / 0.04 / 0.02 |
| 2000 | 2.91 / 2.91 / 2.91 | 0.01 / 0.01 / 0.01 | 0.09 / 0.04 / 0.02 |
| 1700 | 2.84 / 2.85 / 2.85 | 0.02 / 0.02 / 0.02 | 0.09 / 0.04 / 0.02 |
| 1450 | 2.77 / 2.77 / 2.78 | 0.02 / 0.02 / 0.02 | 0.09 / 0.04 / 0.02 |
| 1200 | 2.67 / 2.68 / 2.68 | 0.03 / 0.03 / 0.03 | 0.09 / 0.04 / 0.02 |
| 1050 | 2.59 / 2.60 / 2.60 | 0.04 / 0.04 / 0.04 | 0.09 / 0.04 / 0.02 |
| 900 | 2.49 / 2.50 / 2.50 | 0.05 / 0.05 / 0.05 | 0.09 / 0.04 / 0.02 |
| 780 | 2.39 / 2.40 / 2.40 | 0.06 / 0.06 / 0.06 | 0.09 / 0.04 / 0.02 |
| 680 | 2.29 / 2.30 / 2.30 | 0.07 / 0.07 / 0.07 | 0.09 / 0.04 / 0.02 |
| 600 | 2.20 / 2.20 / 2.21 | 0.08 / 0.08 / 0.08 | 0.09 / 0.04 / 0.02 |
| 520 | 2.08 / 2.09 / 2.09 | 0.10 / 0.09 / 0.10 | 0.09 / 0.04 / 0.02 |
| 450 | 1.97 / 1.98 / 1.98 | 0.11 / 0.11 / 0.11 | 0.09 / 0.04 / 0.02 |
| 390 | 1.87 / 1.87 / 1.87 | 0.12 / 0.11 / 0.12 | 0.09 / 0.04 / 0.02 |
| 381 | 1.85 / 1.86 / 1.86 | 0.12 / 0.12 / 0.12 | 0.09 / 0.04 / 0.02 |
| 366 | 1.82 / 1.83 / 1.83 | 0.12 / 0.12 / 0.12 | 0.09 / 0.04 / 0.02 |
| 351 | 1.79 / 1.80 / 1.80 | 0.12 / 0.12 / 0.12 | 0.09 / 0.04 / 0.02 |
| 340 | 1.77 / 1.78 / 1.78 | 0.12 / 0.12 / 0.12 | 0.09 / 0.04 / 0.02 |
| 320 | 1.73 / 1.74 / 1.74 | 0.12 / 0.12 / 0.13 | 0.09 / 0.04 / 0.02 |
| 300 | 1.70 / 1.70 / 1.70 | 0.12 / 0.12 / 0.12 | 0.09 / 0.04 / 0.02 |
| 290 | 1.68 / 1.68 / 1.68 | 0.12 / 0.12 / 0.12 | 0.09 / 0.04 / 0.02 |
| 275 | 1.65 / 1.65 / 1.65 | 0.12 / 0.12 / 0.12 | 0.09 / 0.04 / 0.02 |
| 260 | 1.62 / 1.63 / 1.63 | 0.12 / 0.12 / 0.12 | 0.09 / 0.04 / 0.02 |
| 244 | 1.59 / 1.60 / 1.60 | 0.12 / 0.12 / 0.12 | 0.09 / 0.04 / 0.02 |
| 225 | 1.56 / 1.56 / 1.56 | 0.11 / 0.11 / 0.11 | 0.09 / 0.04 / 0.02 |
| 195 | 1.50 / 1.51 / 1.51 | 0.11 / 0.11 / 0.11 | 0.09 / 0.04 / 0.02 |
| 170 | 1.46 / 1.46 / 1.46 | 0.11 / 0.11 / 0.10 | 0.09 / 0.04 / 0.02 |
| 145 | 1.42 / 1.42 / 1.42 | 0.10 / 0.11 / 0.10 | 0.09 / 0.04 / 0.02 |
| 125 | 1.39 / 1.39 / 1.39 | 0.11 / 0.11 / 0.10 | 0.10 / 0.04 / 0.02 |
| 105 | 1.35 / 1.35 / 1.35 | 0.11 / 0.11 / 0.10 | 0.10 / 0.04 / 0.02 |
| 90 | 1.33 / 1.33 / 1.33 | 0.11 / 0.11 / 0.11 | 0.10 / 0.04 / 0.02 |
| 75 | 1.30 / 1.30 / 1.30 | 0.11 / 0.11 / 0.11 | 0.10 / 0.04 / 0.02 |
| 62 | 1.28 / 1.28 / 1.28 | 0.11 / 0.11 / 0.11 | 0.10 / 0.04 / 0.02 |
| 50 | 1.26 / 1.26 / 1.26 | 0.11 / 0.11 / 0.11 | 0.10 / 0.04 / 0.02 |
| 40 | 1.24 / 1.24 / 1.24 | 0.10 / 0.10 / 0.09 | 0.10 / 0.04 / 0.02 |
